# Adsorption by DFT for F1-1: CoRe6Au

Its self-consistent runs, the preliminary ones and those for corrections included. Energies and band edges depend on the cutoff and k-points, and different programs and functionals share no zero. A gap that is reported also takes in k-points off these meshes
| Program | Functional | Cutoff (eV) | Cell | Å³/atom | k-points | Energy (eV) | Band edges on its mesh (eV) | Pressure (GPa) | Largest force (eV/Å) |
| --- | --- | --- | --- | --- | --- | --- | --- | --- | --- |
| Our DFT code | r2scan+rvv10 | 500 | Re12Co2Au2 | 14.180 | 16 | −167117.49804 |  | −0.388 | 0.0600 |
| Our DFT code | r2scan+rvv10 | 500 | Re12Co2Au2 | 14.167 | 42 | −167117.54725 |  | 0.014 | 0.0066 |
| Our DFT code | r2scan+rvv10 | 500 | Re12Co2Au2 | 14.167 | 80 | −167117.54060 |  | 0.052 | 0.0415 |
| Our DFT code | r2scan+rvv10 | 500 | Au2Re12Co2 | 33.517 | 20 | −167109.49362 |  | −2.114 | 0.0140 |
| Our DFT code | r2scan+rvv10 | 500 | Au4Re24Co4O1 | 32.501 | 4 | −334787.08269 |  | −2.232 | 0.5551 |
| Our DFT code | r2scan+rvv10 | 500 | Au4Re24Co4O1 | 32.501 | 4 | −334787.52361 |  | −2.336 | 0.7473 |
| Our DFT code | r2scan+rvv10 | 500 | Au4Re24Co4O1 | 32.501 | 4 | −334787.53396 |  | −2.579 | 0.7878 |
| Our DFT code | r2scan+rvv10 | 500 | Au4Re24Co4O1 | 32.501 | 5 | −334786.93035 |  | −2.047 | 0.7860 |
| Our DFT code | r2scan+rvv10 | 500 | Au4Re24Co4O1 | 32.501 | 7 | −334787.76548 |  | −2.081 | 0.0637 |
| Our DFT code | r2scan+rvv10 | 500 | Au4Re24Co4O1 | 32.501 | 7 | −334787.75828 |  | −2.191 | 0.0626 |
| Our DFT code | r2scan+rvv10 | 500 | Au4Re24Co4O1 | 32.501 | 7 | −334787.24223 |  | −2.103 | 0.3901 |
| Our DFT code | r2scan+rvv10 | 500 | Au4Re24Co4O1 | 32.501 | 13 | −334787.72208 |  | −2.058 | 0.0607 |
| Our DFT code | r2scan+rvv10 | 500 | Au4Re24Co4O1 | 32.501 | 13 | −334787.70977 |  | −2.167 | 0.0440 |
| Our DFT code | r2scan+rvv10 | 500 | Au4Re24Co4 | 33.517 | 13 | −334218.95043 |  | −2.099 | 0.0157 |
| Our DFT code | r2scan+rvv10 | 500 | Au4Re24Co4O1H1 | 31.545 | 5 | −334803.44168 |  | −2.297 | 0.4772 |
| Our DFT code | r2scan+rvv10 | 500 | Au4Re24Co4O1H1 | 31.545 | 5 | −334803.19217 |  | −2.092 | 0.5963 |
| Our DFT code | r2scan+rvv10 | 500 | Au4Re24Co4O1H1 | 31.545 | 4 | −334803.29028 |  | −1.856 | 0.4917 |
| Our DFT code | r2scan+rvv10 | 500 | Au4Re24Co4O1H1 | 31.545 | 10 | −334803.73309 |  | −2.060 | 0.1717 |
| Our DFT code | r2scan+rvv10 | 500 | Au4Re24Co4O1H1 | 31.545 | 7 | −334803.56902 |  | −1.901 | 0.0642 |
| Our DFT code | r2scan+rvv10 | 500 | Au4Re24Co4O1H1 | 31.545 | 20 | −334803.70224 |  | −2.053 | 0.1539 |
| Our DFT code | r2scan+rvv10 | 500 | O1H2 | 650.000 | 1 | −599.93116 | −7.5160 −0.2824 | 0.000 | 0.0190 |
| Our DFT code | r2scan+rvv10 | 500 | H2 | 975.000 | 1 | −31.80144 | −10.7585 0.1427 | 0.000 | 0.0074 |
